# Carrier masses: Na8Li7Ga7Cu8Br30, polymorph F1-10

The nominal charges in Na8Li7Ga7Cu8Br30 are Na +1, Li +1, Ga +1, Cu +1 and Br -1.

Band edges (VASP, r²SCAN without spin–orbit coupling; interpolated by BoltzTraP2)
| State | Share that it stands for at 300 K | k-points | Valence top (eV) | Conduction bottom (eV) | Gap (eV) | Fit's miss at held-out points (meV) |
| --- | --- | --- | --- | --- | --- | --- |
| F1-10 | 1.00 | 52 | 1.611 | 3.500 | 1.889 | 0.6 |

Effective masses at 300 K and a net doping of 10¹⁷ per cm³, in mₑ (BoltzTraP2; the conductivity mass is the harmonic mean of three perpendicular axes; k and [u v w], a lattice direction within 8°, refer to the cell that was run, which may be oblique and unlike the conventional one, and directions in round brackets are Cartesian in its frame; ± is the largest change with a tenth of the k-points left out)
| State | Carriers | Edge's character in the run that relaxed the cell | Edge at k | Valleys there, with spin | Band's width (eV) | Conductivity mass | Lightest | Heaviest | Density-of-states mass |
| --- | --- | --- | --- | --- | --- | --- | --- | --- | --- |
| F1-10 | holes | Cu d 75%, Br p 20% | (0.333, 0.5, 0.25), in a valley that is flat to 2 meV as far as (0.5, 0.5, 0) | 2 | 0.05 | 24.1 ± 0.2 | 9.1 along [0 1 0] | over 30 along [0 1 2] | 8.4 |
| F1-10 | electrons | Br p 25%, Cu d 18%, Ga p 17%, Cu s 11% | (0, 0.5, 0.5) | 2 | 0.14 | 3.09 ± 0.11 | 2.0 along [2 2 1] | 8.2 along [1 −1 −1] | 2.7 |

The undoped crystal, with the gap for atoms at rest widened by 1.59 eV, as the dielectric-dependent hybrid of r²SCAN widens it
| State | T (K) | Gap (eV) | N_c (per cm³) | N_v (per cm³) | Carriers of each kind (per cm³) |
| --- | --- | --- | --- | --- | --- |
| F1-10 | 300 | 3.48 | 1.1×10²⁰ | 6.1×10²⁰ | 1.5×10⁻⁹ |
| F1-10 | 600 | 3.48 | 3.2×10²⁰ | 9.7×10²⁰ | 1.3×10⁶ |
| F1-10 | 900 | 3.48 | 5.1×10²⁰ | 1.4×10²¹ | 1.5×10¹¹ |

No mobility from the Boltzmann equation
For holes: The holes' conductivity mass is over 3 electron masses, so they would go only about an atomic spacing between collisions, and band transport doesn't describe them.
For electrons: The electrons' conductivity mass is over 3 electron masses, so they would go only about an atomic spacing between collisions, and band transport doesn't describe them.

The density's run stopped on the change in energy, with its residual still at 0.022, so its levels may not have settled fully,
  which no error bar covers.

Wall time and hardware
VASP, r²SCAN, the density and the bands at 52 k-points, with their fit; 60 atoms; 14698 s on 16 CPUs (AMD EPYC)
BoltzTraP2, four fits of the bands with their transport sums; 60 atoms; 22 s on 4 CPUs (AMD EPYC)
BoltzTraP2, one fit with the sums for the Hall factor; 60 atoms; 9 s on 16 CPUs (AMD EPYC)
